# A search for the voltage window for S15: Y2Ti3Pb3H30

Its self-consistent runs, the preliminary ones and those for corrections included. Energies and band edges depend on the cutoff and k-points, and different programs and functionals share no zero
| Program | Functional | Cutoff (eV) | Cell | Å³/atom | k-points | Energy (eV) | Pressure (GPa) | Largest force (eV/Å) |
| --- | --- | --- | --- | --- | --- | --- | --- | --- |
| VASP | r2scan+rvv10 (spin) | 500 | H2 | 11.780 | 30 | −6.81535 |  | 0.0908 |
| VASP | r2scan+rvv10 | 600 | H2 | 12.342 | 18 | −6.82594 | −0.005 | 0.0026 |
| VASP | r2scan+rvv10 | 600 | H2 | 92.853 | 18 | −6.81724 | 0.263 | 0.1970 |
| VASP | r2scan+rvv10 | 600 | H2 | 10.020 | 6 | −6.82759 | 0.105 | 0.0569 |
| VASP | r2scan+rvv10 | 600 | H2 | 15.795 | 22 | −6.82385 | 0.030 | 0.0083 |
| VASP | r2scan+rvv10 | 600 | H2 | 11.696 | 18 | −6.82570 | −0.004 | 0.0037 |
| VASP | r2scan+rvv10 (spin) | 500 | Ti1H2 | 7.190 | 30 | −23.39856 |  | 0.0000 |
| VASP | r2scan+rvv10 | 600 | Ti1H2 | 7.049 | 40 | −23.42828 | −0.040 | 0.0000 |
| VASP | r2scan+rvv10 (spin) | 500 | Ti1H2 | 7.049 | 102 | −23.41273 |  | 0.0000 |
| VASP | r2scan+rvv10 | 500 | Ti1H2 | 7.049 | 102 | −23.41273 |  | 0.0000 |
| VASP | r2scan+rvv10 | 600 | Ti1H2 | 7.049 | 405 | −23.43035 | 0.011 | 0.0000 |
| VASP | r2scan+rvv10 (spin) | 500 | Y6H18 | 9.594 | 6 | −199.47806 |  | 0.0717 |
| VASP | r2scan+rvv10 | 600 | Y6H18 | 9.476 | 12 | −199.57973 | 0.034 | 0.0033 |
| VASP | r2scan+rvv10 | 600 | Y6H18 | 9.476 | 32 | −199.58255 | −0.078 | 0.0027 |
| VASP | r2scan+rvv10 (spin) | 500 | H4 | 16.113 | 15 | −13.61795 |  | 0.0800 |
| VASP | r2scan+rvv10 | 600 | H4 | 82.450 | 12 | −13.63370 | 0.179 | 0.0944 |
| VASP | r2scan+rvv10 (spin) | 500 | H4 | 13.946 | 24 | −13.63070 |  | 0.0919 |
| VASP | r2scan+rvv10 | 600 | H4 | 11.521 | 16 | −13.65657 | 0.006 | 0.0059 |
| VASP | r2scan+rvv10 | 600 | H4 | 12.553 | 18 | −13.65714 | 0.002 | 0.0015 |
| VASP | r2scan+rvv10 | 600 | H4 | 12.553 | 80 | −13.65718 | −0.217 | 0.0014 |
| VASP | r2scan+rvv10 (spin) | 500 | Li1Ti7H16 | 7.140 | 4 | −175.53213 |  | 0.0828 |
| VASP | r2scan+rvv10 (spin) | 600 | Li1Ti7H16 | 7.046 | 8 | −175.74740 | 0.012 | 0.0007 |
| VASP | r2scan+rvv10 (spin) | 600 | Li1Ti7H16 | 7.046 | 8 | −175.74743 | 0.040 | 0.0008 |
| VASP | r2scan+rvv10 | 600 | Li1Ti7H16 | 7.046 | 20 | −175.75736 | −0.013 | 0.0020 |
| VASP | r2scan+rvv10 (spin) | 500 | Ti1Li2H6 | 6.884 | 16 | −47.22567 |  | 0.0287 |
| VASP | r2scan+rvv10 | 600 | Ti1Li2H6 | 6.821 | 16 | −47.26447 | −0.013 | 0.0003 |
| VASP | r2scan+rvv10 | 600 | Ti1Li2H6 | 6.821 | 42 | −47.26431 | −0.288 | 0.0010 |
| VASP | r2scan+rvv10 (spin) | 500 | Li1Ti4H10 | 7.023 | 9 | −105.41367 |  | 0.2990 |
| VASP | r2scan+rvv10 | 600 | Li1Ti4H10 | 7.028 | 18 | −105.50939 | 0.005 | 0.0072 |
| VASP | r2scan+rvv10 | 600 | Li1Ti4H10 | 7.028 | 75 | −105.50311 | 0.013 | 0.0321 |
